# A search for the first reaction for S10: Rb9Ca5Sn4H27

Its self-consistent runs, the preliminary ones and those for corrections included. Energies and band edges depend on the cutoff and k-points, and different programs and functionals share no zero
| Program | Functional | Cutoff (eV) | Cell | Å³/atom | k-points | Energy (eV) | Pressure (GPa) | Largest force (eV/Å) |
| --- | --- | --- | --- | --- | --- | --- | --- | --- |
| VASP | r2scan+rvv10 (spin) | 500 | H2 | 11.780 | 30 | −6.81535 |  | 0.0908 |
| VASP | r2scan+rvv10 | 600 | H2 | 12.342 | 18 | −6.82594 | −0.005 | 0.0026 |
| VASP | r2scan+rvv10 | 600 | H2 | 92.853 | 18 | −6.81724 | 0.263 | 0.1970 |
| VASP | r2scan+rvv10 | 600 | H2 | 10.020 | 6 | −6.82759 | 0.105 | 0.0569 |
| VASP | r2scan+rvv10 | 600 | H2 | 15.795 | 22 | −6.82385 | 0.030 | 0.0083 |
| VASP | r2scan+rvv10 | 600 | H2 | 11.696 | 18 | −6.82570 | −0.004 | 0.0037 |
| VASP | r2scan+rvv10 (spin) | 500 | Ca4H8 | 11.866 | 12 | −82.35192 |  | 0.0374 |
| VASP | r2scan+rvv10 | 600 | Ca4H8 | 11.652 | 10 | −82.40991 | 0.017 | 0.0058 |
| VASP | r2scan+rvv10 | 600 | Ca4H8 | 11.652 | 36 | −82.40979 | −0.109 | 0.0057 |
| VASP | r2scan+rvv10 (spin) | 500 | Rb1H1 | 27.110 | 10 | −19.82730 |  | 0.0000 |
| VASP | r2scan+rvv10 | 600 | Rb1H1 | 26.405 | 8 | −19.82993 | 0.004 | 0.0000 |
| VASP | r2scan+rvv10 | 600 | Rb1H1 | 26.405 | 20 | −19.83082 | −0.021 | 0.0000 |
| VASP | r2scan+rvv10 (spin) | 500 | Rb2Sn2H2 | 30.813 | 11 | −88.75817 |  | 0.1620 |
| VASP | r2scan+rvv10 | 600 | Rb2Sn2H2 | 29.780 | 11 | −88.78996 | 0.002 | 0.0049 |
| VASP | r2scan+rvv10 | 600 | Rb2Sn2H2 | 29.780 | 40 | −88.83087 | −0.031 | 0.0279 |
| VASP | r2scan+rvv10 (spin) | 500 | H4 | 13.946 | 24 | −13.63070 |  | 0.0919 |
| VASP | r2scan+rvv10 | 600 | H4 | 11.518 | 16 | −13.65658 | 0.007 | 0.0061 |
| VASP | r2scan+rvv10 | 600 | H4 | 12.527 | 18 | −13.65718 | −0.003 | 0.0024 |
| VASP | r2scan+rvv10 | 600 | H4 | 12.527 | 80 | −13.65719 | −0.222 | 0.0023 |
| VASP | r2scan+rvv10 (spin) | 500 | Ca4H8 | 11.753 | 12 | −82.35565 |  | 0.0191 |
| VASP | r2scan+rvv10 | 600 | Ca4H8 | 11.653 | 10 | −82.40996 | −0.007 | 0.0045 |
| VASP | r2scan+rvv10 | 600 | Ca4H8 | 11.653 | 36 | −82.40974 | −0.120 | 0.0043 |
| VASP | r2scan+rvv10 (spin) | 500 | Rb16Sn16H24N8 | 26.137 | 3 | −820.29264 |  | 0.1661 |
| VASP | r2scan+rvv10 | 600 | Rb16Sn16H24N8 | 24.326 | 2 | −820.32550 | 0.015 | 0.0158 |
| VASP | r2scan+rvv10 | 600 | Rb16Sn16H24N8 | 24.326 | 8 | −820.95824 | −0.041 | 0.1002 |
